# A pull to the peak of the stress for S52: Sc2Ti3Si3H30

Its self-consistent runs, the preliminary ones and those for corrections included. Energies and band edges depend on the cutoff and k-points, and different programs and functionals share no zero
| Program | Functional | Cutoff (eV) | Cell | Å³/atom | k-points | Energy (eV) | Pressure (GPa) | Largest force (eV/Å) |
| --- | --- | --- | --- | --- | --- | --- | --- | --- |
| Our DFT code | r2scan+rvv10 | 500 | Sc2Ti3Si3H30 | 11.440 | 50 | −14190.40182 | 0.000 | 0.0003 |
| Our DFT code | r2scan+rvv10 | 500 | Sc2Ti3Si3H30 | 11.433 | 46 | −14190.40915 | −0.004 | 0.0025 |
| Our DFT code | r2scan+rvv10 | 500 | Sc2Ti3Si3H30 | 11.431 | 110 | −14190.40989 | −0.006 | 0.0087 |
| Our DFT code | r2scan+rvv10 | 500 | Sc2Ti3Si3H30 | 11.481 | 82 | −14190.40422 | −0.237 | 0.0003 |
| Our DFT code | r2scan+rvv10 | 500 | Sc2Ti3Si3H30 | 11.596 | 82 | −14190.39563 | −0.507 | 0.0001 |
| Our DFT code | r2scan+rvv10 | 500 | Sc2Ti3Si3H30 | 11.596 | 82 | −14190.40371 | −0.261 | 0.0006 |
| Our DFT code | r2scan+rvv10 | 500 | Sc2Ti3Si3H30 | 11.480 | 82 | −14190.40378 | −0.171 | 0.0003 |
| Our DFT code | r2scan+rvv10 | 500 | Sc2Ti3Si3H30 | 11.480 | 82 | −14190.40391 | −0.238 | 0.0002 |
| Our DFT code | r2scan+rvv10 | 500 | Sc2Ti3Si3H30 | 11.480 | 82 | −14190.39641 | −0.233 | 0.0006 |
| Our DFT code | r2scan+rvv10 | 500 | Sc2Ti3Si3H30 | 11.479 | 82 | −14190.40439 | −0.193 | 0.0002 |
| Our DFT code | r2scan+rvv10 | 500 | Sc2Ti3Si3H30 | 11.482 | 82 | −14190.40439 | −0.199 | 0.0019 |
| Our DFT code | r2scan+rvv10 | 500 | Sc2Ti3Si3H30 | 11.498 | 82 | −14190.40429 | −0.228 | 0.0005 |
| Our DFT code | r2scan+rvv10 | 500 | Sc2Ti3Si3H30 | 11.483 | 82 | −14190.40439 | −0.202 | 0.0005 |
| Our DFT code | r2scan+rvv10 | 500 | Sc2Ti3Si3H30 | 11.632 | 82 | −14190.28891 | −0.825 | 0.0002 |
| Our DFT code | r2scan+rvv10 | 500 | Sc2Ti3Si3H30 | 11.609 | 82 | −14190.28952 | −0.730 | 0.0001 |
| Our DFT code | r2scan+rvv10 | 500 | Sc2Ti3Si3H30 | 11.597 | 82 | −14190.28963 | −0.735 | 0.0002 |
| Our DFT code | r2scan+rvv10 | 500 | Sc2Ti3Si3H30 | 11.730 | 82 | −14189.96973 | −1.219 | 0.0002 |
| Our DFT code | r2scan+rvv10 | 500 | Sc2Ti3Si3H30 | 11.735 | 82 | −14189.97116 | −1.302 | 0.0002 |
| Our DFT code | r2scan+rvv10 | 500 | Sc2Ti3Si3H30 | 11.730 | 82 | −14189.97114 | −1.308 | 0.0001 |
| Our DFT code | r2scan+rvv10 | 500 | Sc2Ti3Si3H30 | 11.844 | 82 | −14189.51295 | −1.600 | 0.0009 |
| Our DFT code | r2scan+rvv10 | 500 | Sc2Ti3Si3H30 | 11.734 | 82 | −14189.51441 | −1.622 | 0.0004 |
| Our DFT code | r2scan+rvv10 | 500 | Sc2Ti3Si3H30 | 11.629 | 82 | −14189.51450 | −1.615 | 0.0007 |
| Our DFT code | r2scan+rvv10 | 500 | Sc2Ti3Si3H30 | 11.682 | 82 | −14189.51461 | −1.621 | 0.0012 |
| Our DFT code | r2scan+rvv10 | 500 | Sc2Ti3Si3H30 | 11.609 | 82 | −14189.00436 | −1.688 | 0.0017 |
| Our DFT code | r2scan+rvv10 | 500 | Sc2Ti3Si3H30 | 11.499 | 82 | −14189.01453 | −1.939 | 0.0008 |
| Our DFT code | r2scan+rvv10 | 500 | Sc2Ti3Si3H30 | 11.366 | 82 | −14189.01605 | −1.981 | 0.0006 |
| Our DFT code | r2scan+rvv10 | 500 | Sc2Ti3Si3H30 | 11.013 | 82 | −14189.02610 | −2.058 | 0.0022 |
| Our DFT code | r2scan+rvv10 | 500 | Sc2Ti3Si3H30 | 10.645 | 82 | −14189.02723 | −2.075 | 0.0010 |
| Our DFT code | r2scan+rvv10 | 500 | Sc2Ti3Si3H30 | 10.787 | 82 | −14189.02858 | −2.029 | 0.0015 |
| Our DFT code | r2scan+rvv10 | 500 | Sc2Ti3Si3H30 | 10.748 | 82 | −14189.02888 | −1.999 | 0.0082 |
| Our DFT code | r2scan+rvv10 | 500 | Sc2Ti3Si3H30 | 9.745 | 82 | −14188.39170 | −1.773 | 0.0016 |
| Our DFT code | r2scan+rvv10 | 500 | Sc2Ti3Si3H30 | 10.141 | 82 | −14188.46294 | −1.962 | 0.0010 |
| Our DFT code | r2scan+rvv10 | 500 | Sc2Ti3Si3H30 | 10.415 | 82 | −14188.48647 | −2.089 | 0.0058 |
| Our DFT code | r2scan+rvv10 | 500 | Sc2Ti3Si3H30 | 10.579 | 82 | −14188.49016 | −2.170 | 0.0023 |
| Our DFT code | r2scan+rvv10 | 500 | Sc2Ti3Si3H30 | 10.644 | 82 | −14188.49060 | −2.176 | 0.0014 |
| Our DFT code | r2scan+rvv10 | 500 | Sc2Ti3Si3H30 | 10.514 | 82 | −14188.06307 | −2.269 | 0.0022 |
| Our DFT code | r2scan+rvv10 | 500 | Sc2Ti3Si3H30 | 10.634 | 82 | −14188.06424 | −2.252 | 0.0028 |
| Our DFT code | r2scan+rvv10 | 500 | Sc2Ti3Si3H30 | 10.606 | 82 | −14187.54551 | −1.794 | 0.0023 |
| Our DFT code | r2scan+rvv10 | 500 | Sc2Ti3Si3H30 | 10.797 | 82 | −14187.54919 | −1.915 | 0.0020 |
| Our DFT code | r2scan+rvv10 | 500 | Sc2Ti3Si3H30 | 10.717 | 82 | −14187.79242 | −2.247 | 0.0020 |
| Our DFT code | r2scan+rvv10 | 500 | Sc2Ti3Si3H30 | 10.710 | 82 | −14187.79237 | −2.221 | 0.0037 |
